# A search for the whole electrode reaction for F2-1: Be6Si2SeCl24

Its self-consistent runs, the preliminary ones and those for corrections included. Energies and band edges depend on the cutoff and k-points, and different programs and functionals share no zero
| Program | Functional | Cutoff (eV) | Cell | Å³/atom | k-points | Energy (eV) | Pressure (GPa) | Largest force (eV/Å) |
| --- | --- | --- | --- | --- | --- | --- | --- | --- |
| VASP | r2scan+rvv10 (spin) | 500 | Be16Cl32 | 22.928 | 3 | −333.86144 |  | 0.0519 |
| VASP | r2scan+rvv10 | 600 | Be16Cl32 | 20.643 | 3 | −334.30122 | 0.038 | 0.0024 |
| VASP | r2scan+rvv10 | 600 | Be16Cl32 | 20.643 | 6 | −334.31531 | 0.113 | 0.0028 |
| VASP | r2scan+rvv10 (spin) | 500 | Se8Cl32 | 31.224 | 4 | −316.50880 |  | 0.1427 |
| VASP | r2scan+rvv10 | 600 | Se8Cl32 | 26.306 | 2 | −317.31227 | 0.032 | 0.0121 |
| VASP | r2scan+rvv10 | 600 | Se8Cl32 | 26.267 | 3 | −317.32435 | 0.002 | 0.0091 |
| VASP | r2scan+rvv10 | 600 | Se8Cl32 | 26.267 | 9 | −317.32705 | 0.081 | 0.0103 |
| VASP | r2scan+rvv10 (spin) | 500 | Si4Cl16 | 35.023 | 6 | −155.75667 |  | 0.0757 |
| VASP | r2scan+rvv10 | 600 | Si4Cl16 | 27.500 | 4 | −156.29108 | −0.043 | 0.0115 |
| VASP | r2scan+rvv10 | 600 | Si4Cl16 | 27.277 | 5 | −156.29468 | 0.009 | 0.0016 |
| VASP | r2scan+rvv10 | 600 | Si4Cl16 | 27.277 | 15 | −156.29579 | 0.082 | 0.0023 |
| VASP | r2scan+rvv10 (spin) | 500 | Li1Cl1 | 16.998 | 10 | −14.03082 |  | 0.0000 |
| VASP | r2scan+rvv10 | 600 | Li1Cl1 | 16.451 | 10 | −14.03993 | −0.006 | 0.0000 |
| VASP | r2scan+rvv10 | 600 | Li1Cl1 | 16.451 | 35 | −14.04104 | 0.012 | 0.0000 |
| VASP | r2scan+rvv10 (spin) | 500 | Li2Se1 | 17.959 | 10 | −26.54861 |  | 0.0000 |
| VASP | r2scan+rvv10 | 600 | Li2Se1 | 17.710 | 8 | −26.54874 | −0.004 | 0.0000 |
| VASP | r2scan+rvv10 | 600 | Li2Se1 | 17.710 | 20 | −26.55889 | −0.231 | 0.0000 |
| VASP | r2scan+rvv10 (spin) | 500 | Li30Si8 | 15.609 | 3 | −200.65384 |  | 0.0386 |
| VASP | r2scan+rvv10 | 600 | Li30Si8 | 15.679 | 4 | −200.87439 | 0.052 | 0.0097 |
| VASP | r2scan+rvv10 | 600 | Li30Si8 | 15.679 | 10 | −200.82317 | −0.058 | 0.0156 |
| VASP | r2scan+rvv10 (spin) | 500 | Be2 | 7.938 | 30 | −8.66499 |  | 0.0000 |
| VASP | r2scan+rvv10 | 600 | Be2 | 7.925 | 105 | −8.67710 | 0.036 | 0.0000 |
| VASP | r2scan+rvv10 | 600 | Be2 | 7.925 | 448 | −8.68238 | −0.025 | 0.0000 |
